# More states and competing phases in DFT: MnSnOF6

DFT here is VASP in r²SCAN+rVV10.

MnO2, as DFT relaxed it:
Pnnm; a 4.321, b 4.447, c 2.858, α 90.0, β 90.0, γ 90.0
Mn 2a 0.000 0.000 0.000
O 4g 0.787 0.178 0.500
Mn has 6 O at 1.87–1.89 Å.

The relaxation of MnO2 on the coarser k-mesh, printed by the script:
step  energy/eV  volume/Å³  force/(eV/Å)  pressure/GPa  cycles
   1   -67.5598     55.299        0.0757        -1.594      18
   2  -67.56255     54.883        0.0032         0.162      11
   3  -67.56262     54.907        0.0017        -0.009      12

VASP's OSZICAR for MnO2, on the final 8×5×5 k-mesh:
       N       E                     dE             d eps       ncg     rms          rms(c)
DAV:   1     0.622749774495E+03    0.62275E+03   -0.35159E+04 12992   0.225E+03
DAV:   2    -0.771663709594E+02   -0.69992E+03   -0.65384E+03 13696   0.839E+02
DAV:   3    -0.109125435384E+03   -0.31959E+02   -0.31671E+02 14384   0.183E+02
DAV:   4    -0.109699461624E+03   -0.57403E+00   -0.57371E+00 11904   0.255E+01
DAV:   5    -0.109747635386E+03   -0.48174E-01   -0.48169E-01 13888   0.726E+00
DAV:   6    -0.109749088749E+03   -0.14534E-02   -0.14533E-02 13504   0.137E+00    0.328E+01
DAV:   7    -0.694841016183E+02    0.40265E+02   -0.25998E+01 11760   0.138E+02    0.129E+01
DAV:   8    -0.681355151820E+02    0.13486E+01   -0.23008E+01 17104   0.102E+02    0.104E+01
DAV:   9    -0.679385824138E+02    0.19693E+00   -0.10264E+01 13952   0.808E+01    0.542E+00
DAV:  10    -0.675041170531E+02    0.43447E+00   -0.16571E+00 16784   0.268E+01    0.197E+00
DAV:  11    -0.676005203330E+02   -0.96403E-01   -0.33333E-01 15200   0.780E+00    0.219E+00
DAV:  12    -0.675638029535E+02    0.36717E-01   -0.18769E-01 15472   0.115E+01    0.367E-01
DAV:  13    -0.675632481666E+02    0.55479E-03   -0.25981E-02 17120   0.255E+00    0.354E-01
DAV:  14    -0.675633409771E+02   -0.92810E-04   -0.36771E-03 13968   0.163E+00    0.115E-01
DAV:  15    -0.675632297936E+02    0.11118E-03   -0.55093E-04 17120   0.274E-01    0.486E-02
DAV:  16    -0.675631964183E+02    0.33375E-04   -0.64730E-05 15968   0.118E-01    0.132E-02
DAV:  17    -0.675631969713E+02   -0.55291E-06   -0.11965E-05  9984   0.685E-02
   1 F= -.67563197E+02 E0= -.67563197E+02  d E =-.312720E-12  mag=     5.9999

SnO2, as DFT relaxed it:
P42/mnm; a 4.747, b 4.747, c 3.201, α 90.0, β 90.0, γ 90.0
Sn 2a 0.500 0.500 0.500
O 4f 0.194 0.806 0.500
Sn has 6 O at 2.05–2.06 Å.

The relaxation of SnO2 on the coarser k-mesh, printed by the script:
step  energy/eV  volume/Å³  force/(eV/Å)  pressure/GPa  cycles
   1  -83.33598     72.544         0.046        -0.988       8
   2  -83.33777      72.13        0.0026         0.104       9

VASP's OSZICAR for SnO2, on the final 7×5×5 k-mesh:
       N       E                     dE             d eps       ncg     rms          rms(c)
DAV:   1    -0.833416118059E+02   -0.83342E+02   -0.18759E+00  4016   0.265E+01    0.229E+00
DAV:   2    -0.833385747914E+02    0.30370E-02   -0.94880E-02  3664   0.938E+00    0.171E+00
DAV:   3    -0.833402067384E+02   -0.16319E-02   -0.10046E-02  3616   0.102E+00    0.632E-01
DAV:   4    -0.833404469196E+02   -0.24018E-03   -0.78752E-04  3856   0.850E-01    0.641E-02
DAV:   5    -0.833404718799E+02   -0.24960E-04   -0.13514E-04  3952   0.106E-01    0.181E-02
DAV:   6    -0.833404690404E+02    0.28395E-05   -0.40180E-06  3328   0.112E-01    0.559E-03
DAV:   7    -0.833404681972E+02    0.84314E-06   -0.52043E-07  2208   0.148E-02
   1 F= -.83340468E+02 E0= -.83340468E+02  d E =-.139592E-38

O, as DFT relaxed it:
C2/m; a 5.628, b 3.272, c 4.215, α 90.0, β 121.6, γ 90.0
O 4i 0.521 0.500 0.156
O–O contacts of 1.21 Å.

The relaxation of O on the coarser k-mesh, printed by the script:
step  energy/eV  volume/Å³  force/(eV/Å)  pressure/GPa  cycles
   1    -11.602     37.096        1.6861          -3.3      19
   2   -11.6032     36.359        1.6812        -3.323      12
   3   -11.6108     32.084        1.4125         -2.62      13
   4  -11.61164     31.813        1.3278         3.004      12
   5  -11.62405     36.474        0.3525        -0.935      14
   6  -11.62739     34.811        0.1658        -0.515      12
   7  -11.62689     31.366        0.0635          0.44      13
   8  -11.63092     33.064        0.2554        -0.515      13
   9  -11.63252     32.194          0.31        -0.506      11
  10  -11.63317      32.34        0.2846         0.635      12
  11  -11.63546     32.888        0.1296        -0.302      12
  12  -11.63578     32.996        0.1049        -0.259      11
  13  -11.63597     33.188        0.0408        -0.013      12
  14  -11.63599     33.132        0.0681        -0.212      12
  15  -11.63602     33.067        0.0033        -0.077      12

VASP's OSZICAR for O, on the final 13×12×9 k-mesh:
       N       E                     dE             d eps       ncg     rms          rms(c)
DAV:   1     0.924235187546E+02    0.92424E+02   -0.59968E+03 53452   0.733E+02
DAV:   2    -0.907791549631E+01   -0.10150E+03   -0.86574E+02 66642   0.289E+02
DAV:   3    -0.157691580353E+02   -0.66912E+01   -0.65895E+01 77135   0.691E+01
DAV:   4    -0.158821616989E+02   -0.11300E+00   -0.11291E+00 70098   0.115E+01
DAV:   5    -0.158847937027E+02   -0.26320E-02   -0.26316E-02 74327   0.192E+00
DAV:   6    -0.158848735420E+02   -0.79839E-04   -0.79832E-04 71868   0.349E-01    0.607E+00
DAV:   7    -0.115517171239E+02    0.43332E+01   -0.76151E-01 62070   0.124E+01    0.411E+00
DAV:   8    -0.116418191329E+02   -0.90102E-01   -0.29687E-01 72993   0.553E+00    0.193E+00
DAV:   9    -0.116138669820E+02    0.27952E-01   -0.87754E-02 82262   0.281E+00    0.983E-01
DAV:  10    -0.116348087841E+02   -0.20942E-01   -0.29323E-02 63256   0.196E+00    0.320E-01
DAV:  11    -0.116356508221E+02   -0.84204E-03   -0.21245E-03 70067   0.524E-01    0.127E-01
DAV:  12    -0.116357506184E+02   -0.99796E-04   -0.32597E-04 62289   0.226E-01    0.687E-02
DAV:  13    -0.116358714025E+02   -0.12078E-03   -0.10593E-04 60684   0.107E-01    0.123E-02
DAV:  14    -0.116358758479E+02   -0.44454E-05   -0.63748E-06 76452   0.201E-02    0.783E-03
DAV:  15    -0.116358775286E+02   -0.16807E-05   -0.58867E-06 61994   0.245E-02    0.395E-03
DAV:  16    -0.116358774535E+02    0.75158E-07   -0.82432E-07 63200   0.829E-03
   1 F= -.11635877E+02 E0= -.11635877E+02  d E =-.857000E-19  mag=     2.0000
